# Local structure and the atoms' vibrations: Sm4Au3Br11, polymorph S7

The nominal charges in Sm4Au3Br11 are Sm +2, Au +1 and Br -1.

Local structure and the atoms' vibrations of polymorph S7: near contacts, from the learned potential's harmonic phonons
| Pair | Contacts in the primitive cell | Mean length (Å) | Static variance (Å²) | Thermal σ² at 20 K (Å²) | At 300 K | Range of lengths (Å) | Range of σ² at 300 K |
| --- | --- | --- | --- | --- | --- | --- | --- |
| Sm–Br | 56 | 2.982 | 0.0065 | 0.0026 | 0.0101 | 2.876 to 3.186 | 0.0068 to 0.0203 |
| Au–Br from 2.57 Å | 2 | 2.573 | 0.0000 | 0.0019 | 0.0060 | 2.573 to 2.573 | 0.0060 to 0.0060 |
| Au–Br from 2.79 Å | 10 | 3.031 | 0.0287 | 0.0034 | 0.0195 | 2.793 to 3.274 | 0.0139 to 0.0242 |
| Sm–Au from 3.04 Å | 10 | 3.129 | 0.0056 | 0.0024 | 0.0143 | 3.036 to 3.251 | 0.0105 to 0.0192 |
| Sm–Au from 3.48 Å | 2 | 3.477 | 0.0000 | 0.0033 | 0.0264 | 3.477 to 3.477 | 0.0264 to 0.0264 |
| Sm–Au from 3.75 Å | 4 | 3.753 | 0.0000 | 0.0039 | 0.0344 | 3.750 to 3.756 | 0.0233 to 0.0455 |
| Au–Au | 11 | 2.740 | 0.0029 | 0.0016 | 0.0074 | 2.628 to 2.801 | 0.0044 to 0.0101 |

The atoms' vibrations in S7, where β is the reduced partition function ratio for a nominal isotope one unit heavier than the element's mean mass
| Element | Kinetic energy at 300 K (meV) | Mean force constant (N/m) | 1000 ln β per mass unit at 300 K | At 600 K |
| --- | --- | --- | --- | --- |
| Br | 39.81 | 66 | 0.49 | 0.12 |
| Sm | 39.72 | 113 | 0.24 | 0.06 |
| Au | 39.43 | 103 | 0.13 | 0.03 |

Limits and warnings
The motion is harmonic, so the peaks are symmetric. These values have no error bar of their own.
The potential has no spins, so magnetic order, its heat capacity and its coupling to the lattice are left out.
In S7 42% of the rms force at 600 K isn't harmonic, so its values at that temperature and above are rough.
No separate long-range electric term is added to the phonons, so the splitting of longitudinal from transverse optical modes is missing at Γ and rough near it.
Neutrons are strongly absorbed by natural Sm, and that absorption is left out.

Wall time and hardware
The phonons, the pair distributions and the neutron spectra together, in the learned potential, for S7 (36 atoms in the cell): 31 s on one H100 and 20 CPU cores, both shared with up to five other calculations.
